# Local structure and the atoms' vibrations: Zn5SbSe4SCl3, polymorph S318

The nominal charges in Zn5SbSe4SCl3 are Zn +2, Sb +3, Se -2, S -2 and Cl -1.

Local structure and the atoms' vibrations of polymorph S318: near contacts, from the learned potential's harmonic phonons
| Pair | Contacts in the primitive cell | Mean length (Å) | Static variance (Å²) | Thermal σ² at 20 K (Å²) | At 300 K | Range of lengths (Å) | Range of σ² at 300 K |
| --- | --- | --- | --- | --- | --- | --- | --- |
| Zn–S | 8 | 2.339 | 0.0001 | 0.0027 | 0.0052 | 2.321 to 2.349 | 0.0049 to 0.0053 |
| Zn–Cl | 12 | 2.313 | 0.0004 | 0.0029 | 0.0055 | 2.287 to 2.349 | 0.0049 to 0.0066 |
| Zn–Se | 20 | 2.438 | 0.0004 | 0.0022 | 0.0051 | 2.408 to 2.469 | 0.0047 to 0.0057 |
| Sb–Se from 2.56 Å | 6 | 2.627 | 0.0024 | 0.0018 | 0.0043 | 2.558 to 2.663 | 0.0031 to 0.0049 |
| Sb–Se from 3.29 Å | 4 | 3.300 | 0.0001 | 0.0034 | 0.0176 | 3.290 to 3.309 | 0.0171 to 0.0182 |

The atoms' vibrations in S318, where β is the reduced partition function ratio for a nominal isotope one unit heavier than the element's mean mass
| Element | Kinetic energy at 300 K (meV) | Mean force constant (N/m) | 1000 ln β per mass unit at 300 K | At 600 K |
| --- | --- | --- | --- | --- |
| S | 44.95 | 163 | 7.23 | 1.86 |
| Cl | 41.47 | 77 | 2.85 | 0.73 |
| Zn | 40.93 | 114 | 1.26 | 0.32 |
| Se | 40.88 | 134 | 1.02 | 0.26 |
| Sb | 40.19 | 139 | 0.45 | 0.11 |

Limits and warnings
The motion is harmonic, so the peaks are symmetric. These values have no error bar of their own.
For Cl in S318 43% of the rms force isn't harmonic at 600 K, so that element's motion is rough from there.
No separate long-range electric term is added to the phonons, so the splitting of longitudinal from transverse optical modes is missing at Γ and rough near it.

Wall time and hardware
The phonons, the pair distributions and the neutron spectra together, in the learned potential, for S318 (28 atoms in the cell): 21 s on one H100 and 20 CPU cores, both shared with up to five other calculations.
